# Phonons of Gd2SnS5 in DFT: GdTlSnS4

Calculated with VASP (r²SCAN+rVV10) and phonopy.

## The displacements

| Run | Atom | Displacement (Å) | Energy above the undisplaced cell (meV) | Restoring force over displacement (eV/Å²) | Electronic steps |
| --- | --- | --- | --- | --- | --- |
| 1 | S 1 | −0.0142 0.0000 −0.0141 | 1.06 | 6.039 | 42 |
| 2 | S 1 | 0.0000 −0.0200 0.0000 | 1.52 | 7.572 | 40 |
| 3 | S 5 | −0.0142 0.0000 −0.0141 | 1.27 | 6.316 | 42 |
| 4 | S 5 | 0.0000 −0.0200 0.0000 | 1.79 | 8.890 | 43 |
| 5 | S 17 | −0.0142 0.0000 −0.0141 | 1.60 | 8.768 | 43 |
| 6 | S 17 | 0.0000 −0.0200 0.0000 | 1.45 | 6.104 | 42 |
| 7 | Sn 41 | −0.0142 0.0000 −0.0141 | 2.03 | 10.155 | 51 |
| 8 | Sn 41 | 0.0000 −0.0200 0.0000 | 1.78 | 10.440 | 42 |
| 9 | Gd 49 | −0.0142 0.0000 −0.0141 | 1.26 | 7.052 | 42 |
| 10 | Gd 49 | 0.0000 −0.0200 0.0000 | 1.66 | 8.402 | 42 |
| 11 | S 1 | 0.0142 0.0000 0.0141 | 1.33 | 5.968 | 48 |
| 12 | S 1 | 0.0000 0.0200 0.0000 | 1.55 | 7.807 | 42 |
| 13 | S 17 | 0.0142 0.0000 0.0141 | 1.95 | 8.972 | 42 |
| 14 | S 17 | 0.0000 0.0200 0.0000 | 1.05 | 6.330 | 41 |
| 15 | Gd 49 | 0.0142 0.0000 0.0141 | 1.51 | 6.800 | 42 |
| 16 | Gd 49 | 0.0000 0.0200 0.0000 | 1.73 | 8.350 | 42 |
| 17 | S 5 | 0.0142 0.0000 0.0141 | 1.23 | 6.315 | 43 |
| 18 | S 5 | 0.0000 0.0200 0.0000 | 1.78 | 8.889 | 42 |
| 19 | Sn 41 | 0.0142 0.0000 0.0141 | 2.04 | 10.161 | 42 |
| 20 | Sn 41 | 0.0000 0.0200 0.0000 | 2.09 | 10.432 | 42 |

## The run that the report quotes

```
DAV:  36    -0.126097058821E+04   -0.18612E-04   -0.13572E-04  9160   0.164E-02    0.658E-01
DAV:  37    -0.126097058962E+04   -0.14083E-05   -0.94480E-05  8784   0.159E-02    0.635E-01
DAV:  38    -0.126097060111E+04   -0.11492E-04   -0.66282E-05  8648   0.125E-02    0.646E-01
DAV:  39    -0.126097060467E+04   -0.35546E-05   -0.46454E-05  8520   0.120E-02    0.646E-01
DAV:  40    -0.126097060162E+04    0.30525E-05   -0.32669E-05  8400   0.108E-02    0.639E-01
DAV:  41    -0.126097060171E+04   -0.91779E-07   -0.22936E-05  8328   0.102E-02    0.636E-01
DAV:  42    -0.126097060120E+04    0.50393E-06   -0.16154E-05  8232   0.933E-03
   1 F= -.12609706E+04 E0= -.12609706E+04  d E =-.234498E-13  mag=   112.0000
```

```
  FREE ENERGIE OF THE ION-ELECTRON SYSTEM (eV)
  ---------------------------------------------------
  free  energy   TOTEN  =     -1260.97060120 eV

  energy  without entropy=    -1260.97060120  energy(sigma->0) =    -1260.97060120
 POSITION                                       TOTAL-FORCE (eV/Angst)
 -----------------------------------------------------------------------------------
     -5.21086     -2.20768     -7.66026        -0.033550     -0.055285     -0.000000
      2.53813     -2.20768    -11.49040        -0.005076     -0.001239     -0.002862
      2.53813     -2.20768     -7.66026        -0.006235     -0.000046      0.000000
      2.53813     -2.20768     -3.83013        -0.005076     -0.001239      0.002862
     -3.87449     -5.65689     -7.66026        -0.000394      0.011091      0.000000
     -3.87449     -5.65689     -3.83013         0.000634      0.005027     -0.000100
      3.87449     -5.65689     -7.66026         0.000973      0.002232      0.000000
      3.87449     -5.65689     -3.83013         0.000634      0.005027      0.000100
     -2.53813     -9.10610     -7.66026        -0.016047     -0.050733      0.000000
     -2.53813     -9.10610     -3.83013         0.008991     -0.001987      0.002789
      5.21086     -9.10610     -7.66026         0.007794     -0.000832      0.000000
     -2.53813     -9.10610    -11.49040         0.008991     -0.001987     -0.002789
     -1.33637     -3.44921     -7.66026        -0.009676      0.001748     -0.000000
     -1.33637     -3.44921     -3.83013        -0.007038      0.001446      0.000699
      6.41262     -3.44921     -7.66026        -0.004099      0.001304      0.000000
     -1.33637     -3.44921    -11.49040        -0.007038      0.001446     -0.000699
     -5.20787    -10.26355     -5.74520         0.009109     -0.010550     -0.018003
      2.54112    -10.26355     -9.57533        -0.009952      0.010242      0.002757
      2.54112    -10.26355     -5.74520        -0.009952      0.010242     -0.002757
     -5.20787    -10.26355     -9.57533         0.009109     -0.010550      0.018003
     -1.33338     -6.70713     -5.74520        -0.009353     -0.008212      0.002827
     -1.33338     -6.70713     -1.91507        -0.010681     -0.009322     -0.000019
     -1.33338     -6.70713    -13.40546        -0.010681     -0.009322      0.000019
     -1.33338     -6.70713     -9.57533        -0.009353     -0.008212     -0.002827
     -6.41262     -7.86457     -7.66026         0.004530      0.002504      0.000000
      1.33637     -7.86457    -11.49040         0.006964      0.002366     -0.000616
      1.33637     -7.86457     -7.66026         0.010110      0.002119     -0.000000
      1.33637     -7.86457     -3.83013         0.006964      0.002366      0.000616
     -2.54112     -1.05024     -5.74520         0.032559     -0.033205      0.018474
      5.20787     -1.05024     -9.57533         0.012938     -0.012672     -0.002828
      5.20787     -1.05024     -5.74520         0.012938     -0.012672      0.002828
     -2.54112     -1.05024     -9.57533         0.032559     -0.033205     -0.018474
      0.00000      0.00000     -7.66026         0.000907     -0.006806      0.000000
      0.00000      0.00000     -3.83013        -0.003559     -0.007279     -0.002551
      0.00000      0.00000      0.00000         0.000843     -0.006863      0.000000
     -0.00000      0.00000    -11.49040        -0.003559     -0.007279      0.002551
      1.33338     -4.60666    -13.40546         0.013456      0.014504     -0.002898
      1.33338     -4.60666     -9.57533         0.012057      0.013530      0.000002
      1.33338     -4.60666     -5.74520         0.012057      0.013530     -0.000002
      1.33338     -4.60666     -1.91507         0.013456      0.014504      0.002898
     -3.87449     -0.02000     -7.66026        -0.006965      0.208791      0.000000
     -3.87449      0.00000     -3.83013        -0.018028      0.017964      0.000066
      3.87449      0.00000     -7.66026        -0.005292      0.004850      0.000000
      3.87449      0.00000     -3.83013        -0.018028      0.017964     -0.000066
      0.00000     -5.65689     -7.66026        -0.000910     -0.007858      0.000000
      0.00000     -5.65689     -3.83013        -0.002897     -0.005042     -0.004549
      0.00000     -5.65689      0.00000        -0.000746     -0.007924      0.000000
     -0.00000     -5.65689    -11.49040        -0.002897     -0.005042      0.004549
      0.26570     -1.95399    -13.40546        -0.021069      0.004647      0.010761
      0.26570     -1.95399     -9.57533        -0.005991      0.000142      0.001603
      0.26570     -1.95399     -5.74520        -0.005991      0.000142     -0.001603
      0.26570     -1.95399     -1.91507        -0.021069      0.004647     -0.010761
     -4.14019     -7.61088     -5.74520         0.017232     -0.018641     -0.011893
      3.60880     -7.61088     -9.57533         0.010005     -0.003002      0.000158
      3.60880     -7.61088     -5.74520         0.010005     -0.003002     -0.000158
     -4.14019     -7.61088     -9.57533         0.017232     -0.018641      0.011893
     -0.26570     -9.35979     -5.74520         0.000535      0.006709     -0.010108
     -0.26570     -9.35979     -1.91507         0.016182      0.002011     -0.001612
     -0.26570     -9.35979    -13.40546         0.016182      0.002011      0.001612
     -0.26570     -9.35979     -9.57533         0.000535      0.006709      0.010108
     -3.60880     -3.70290     -5.74520        -0.004828     -0.015866      0.011579
      4.14019     -3.70290     -9.57533        -0.012814     -0.000716      0.000132
      4.14019     -3.70290     -5.74520        -0.012814     -0.000716     -0.000132
     -3.60880     -3.70290     -9.57533        -0.004828     -0.015866     -0.011579
 -----------------------------------------------------------------------------------
    total drift:                               -0.004994     -0.003910      0.000000
```

## Frequencies at the wave vectors that the supercell holds, in THz

(0.500, 0.000, 0.000): 1.82 2.04 2.27 2.29 2.35 2.37 2.56 2.68 2.81 2.89 3.07 3.28 3.59 4.29 4.39 4.74 4.98 5.00 5.13 5.14 5.33 5.77 5.79 5.83 6.15 6.24 6.64 6.77 6.86 6.88 6.91 7.33 7.63 7.78 7.85 8.00 8.11 8.23 8.42 8.57 8.86 8.87 9.05 9.37 9.45 9.68 10.04 10.18

(−0.250, 0.500, 0.000): 1.89 1.89 2.05 2.05 2.32 2.32 2.57 2.57 2.88 2.88 3.19 3.19 3.67 3.67 4.02 4.02 4.17 4.17 4.87 4.87 5.47 5.47 5.74 5.74 6.32 6.32 6.50 6.50 6.86 6.86 7.13 7.13 7.23 7.23 7.91 7.91 8.11 8.11 8.84 8.84 8.91 8.91 9.24 9.24 9.40 9.40 10.09 10.09
